# The insertion of one atom for S1: Ga3CoCl6

Its self-consistent runs, the preliminary ones and those for corrections included. Energies and band edges depend on the cutoff and k-points, and different programs and functionals share no zero
| Program | Functional | Cutoff (eV) | Cell | Å³/atom | k-points | Energy (eV) | Pressure (GPa) | Largest force (eV/Å) |
| --- | --- | --- | --- | --- | --- | --- | --- | --- |
| VASP | r2scan+rvv10 | 600 | Co2Ga6Cl12Li1 | 20.900 | 3 | −189.51405 | 0.451 | 0.2234 |
| VASP | r2scan+rvv10 (spin) | 600 | Co2Ga6Cl12Li1 | 20.900 | 3 | −189.74437 | 0.714 | 0.2030 |
| VASP | r2scan+rvv10 (spin) | 600 | Co2Ga6Cl12Li1 | 21.469 | 3 | −189.81882 | −0.088 | 0.0242 |
| VASP | r2scan+rvv10 | 600 | Co2Ga6Cl12Li1 | 21.115 | 5 | −189.29612 | 0.453 | 0.5542 |
| VASP | r2scan+rvv10 (spin) | 600 | Co2Ga6Cl12Li1 | 21.115 | 5 | −189.55793 | 0.737 | 0.4602 |
| VASP | r2scan+rvv10 (spin) | 600 | Co2Ga6Cl12Li1 | 21.639 | 5 | −189.85680 | 0.077 | 0.0131 |
| VASP | r2scan+rvv10 (spin) | 600 | Co2Ga6Cl12Li1 | 21.651 | 5 | −189.85681 | 0.027 | 0.0084 |
| VASP | r2scan+rvv10 (spin) | 600 | Co2Ga6Cl12Li1 | 21.719 | 5 | −189.85617 | 0.049 | 0.0255 |
| VASP | r2scan+rvv10 (spin) | 600 | Co2Ga6Cl12Li1 | 21.641 | 5 | −189.85685 | 0.035 | 0.0076 |
| VASP | r2scan+rvv10 (spin) | 600 | Co2Ga6Cl12Li1 | 21.641 | 14 | −189.85828 | 0.048 | 0.0071 |
| VASP | r2scan+rvv10 | 600 | Co2Ga6Cl12 | 21.211 | 3 | −184.20208 | −0.013 | 0.0047 |
| VASP | r2scan+rvv10 | 600 | Co2Ga6Cl12 | 21.211 | 6 | −184.20165 | 0.047 | 0.0051 |
| VASP | r2scan+rvv10 (spin) | 600 | Co2Ga6Cl12 | 21.243 | 5 | −184.20096 | 0.009 | 0.0326 |
| VASP | r2scan+rvv10 (spin) | 600 | Co2Ga6Cl12 | 21.216 | 5 | −184.20155 | 0.026 | 0.0325 |
| VASP | r2scan+rvv10 | 600 | Co2Ga6Cl12 | 21.243 | 14 | −184.20113 | 0.035 | 0.0286 |
